# Phonons of ZnAu3 in DFT: Na4Tl2Zn12Ag3Hg3Au36

Calculated with VASP (r²SCAN+rVV10) and phonopy.

## The displacements

| Run | Atom | Displacement (Å) | Energy above the undisplaced cell (meV) | Restoring force over displacement (eV/Å²) | Electronic steps |
| --- | --- | --- | --- | --- | --- |
| 1 | Zn 1 | −0.0160 0.0054 −0.0108 | 0.90 | 5.076 | 15 |
| 2 | Zn 1 | 0.0160 −0.0054 −0.0108 | 1.16 | 4.993 | 15 |
| 3 | Zn 1 | 0.0000 −0.0200 0.0000 | 0.76 | 3.121 | 19 |
| 4 | Au 17 | −0.0160 0.0054 −0.0108 | 0.97 | 6.549 | 5 |
| 5 | Au 17 | 0.0160 −0.0054 −0.0108 | 1.13 | 6.383 | 5 |
| 6 | Au 17 | 0.0000 −0.0200 0.0000 | 1.65 | 6.853 | 15 |
| 7 | Au 29 | −0.0160 0.0054 −0.0108 | 1.46 | 6.774 | 17 |
| 8 | Au 29 | 0.0160 −0.0054 −0.0108 | 1.22 | 6.702 | 15 |
| 9 | Au 29 | 0.0000 −0.0200 0.0000 | 1.05 | 4.646 | 23 |
| 10 | Au 33 | −0.0160 0.0054 −0.0108 | 1.21 | 5.969 | 17 |
| 11 | Au 33 | 0.0160 −0.0054 −0.0108 | 1.16 | 5.858 | 19 |
| 12 | Au 33 | 0.0000 −0.0200 0.0000 | 1.63 | 8.474 | 15 |
| 13 | Zn 1 | 0.0160 −0.0054 0.0108 | 1.09 | 4.647 | 15 |
| 14 | Zn 1 | −0.0160 0.0054 0.0108 | 0.99 | 5.328 | 16 |
| 15 | Zn 1 | 0.0000 0.0200 0.0000 | 0.57 | 3.816 | 19 |
| 16 | Au 17 | 0.0160 −0.0054 0.0108 | 1.62 | 6.559 | 17 |
| 17 | Au 17 | −0.0160 0.0054 0.0108 | 1.39 | 6.359 | 16 |
| 18 | Au 17 | 0.0000 0.0200 0.0000 | 1.12 | 6.955 | 16 |
| 19 | Au 29 | 0.0160 −0.0054 0.0108 | 1.19 | 6.599 | 13 |
| 20 | Au 29 | −0.0160 0.0054 0.0108 | 1.45 | 6.743 | 16 |
| 21 | Au 29 | 0.0000 0.0200 0.0000 | 0.79 | 4.651 | 15 |
| 22 | Au 33 | 0.0160 −0.0054 0.0108 | 1.17 | 6.003 | 17 |
| 23 | Au 33 | −0.0160 0.0054 0.0108 | 1.16 | 5.837 | 5 |
| 24 | Au 33 | 0.0000 0.0200 0.0000 | 1.73 | 8.518 | 17 |

## The run that the report quotes

```
DAV:  11    -0.251816945901E+04    0.66762E-04   -0.33076E-04 28128   0.214E-01    0.370E-02
DAV:  12    -0.251816950194E+04   -0.42934E-04   -0.11670E-04 24424   0.105E-01    0.344E-02
DAV:  13    -0.251816947561E+04    0.26332E-04   -0.38678E-05 15376   0.838E-02    0.224E-02
DAV:  14    -0.251816947091E+04    0.47028E-05   -0.14934E-05 14904   0.564E-02    0.139E-02
DAV:  15    -0.251816946624E+04    0.46719E-05   -0.18825E-05 12656   0.569E-02    0.340E-03
DAV:  16    -0.251816946866E+04   -0.24250E-05   -0.11761E-05 11984   0.245E-02    0.410E-03
DAV:  17    -0.251816946900E+04   -0.33851E-06   -0.18750E-06 10104   0.112E-02
   1 F= -.25181695E+04 E0= -.25181362E+04  d E =-.665202E-01
```

```
  FREE ENERGIE OF THE ION-ELECTRON SYSTEM (eV)
  ---------------------------------------------------
  free  energy   TOTEN  =     -2518.16946900 eV

  energy  without entropy=    -2518.10294883  energy(sigma->0) =    -2518.13620892
 POSITION                                       TOTAL-FORCE (eV/Angst)
 -----------------------------------------------------------------------------------
     -2.27021      0.00000     -2.80194        -0.016134      0.011664     -0.012078
     -2.27021      0.00000     -8.40581        -0.001995      0.006934     -0.000665
     -2.27021     -5.61714     -2.80194        -0.001431      0.008497     -0.000858
     -2.27021     -5.61714     -8.40581        -0.001715      0.007253     -0.001336
      2.27021     -5.61714     -8.40581         0.002480     -0.005819      0.000744
      2.27021     -5.61714     -2.80194         0.001847     -0.006893      0.001168
      2.27021    -11.23428     -8.40581        -0.012560     -0.001952      0.012101
      2.27021    -11.23428     -2.80194         0.001487     -0.007044      0.000574
      6.05889     -5.61714     -5.60388        -0.001846      0.007098      0.000926
     -2.27021     -2.80857     -5.60388        -0.002177      0.008527      0.001399
      6.05889    -11.23428     -5.60388        -0.001471      0.007174      0.001533
     -2.27021     -8.42571     -5.60388         0.012533      0.012304     -0.009911
      2.27021     -2.80857     -5.60388         0.001933     -0.007336     -0.001460
     -6.05889     -0.00000     -5.60388         0.016164     -0.002537      0.009763
      2.27021     -8.42571     -5.60388         0.001601     -0.007014     -0.001036
     -6.05889     -5.61714     -5.60388         0.001307     -0.005605     -0.001111
      0.00000     -4.60357     -7.38933        -0.003197      0.016496     -0.017056
     -0.00000     -4.60357     -1.78545        -0.001867      0.017266     -0.017418
      0.00000    -10.22071     -7.38933        -0.000737      0.016569     -0.018639
     -0.00000    -10.22071     -1.78545        -0.001655      0.016111     -0.016998
      0.00000     -1.79500     -6.62036        -0.000232      0.015953      0.017700
      0.00000     -1.79500     -1.01649        -0.002344      0.016467      0.017599
      0.00000     -7.41214     -6.62036        -0.002774      0.016833      0.017846
      0.00000     -7.41214     -1.01649        -0.003359      0.017088      0.016834
     -0.00000     -3.82214    -10.19126         0.002400     -0.016603     -0.018078
     -0.00000     -3.82214     -4.58739         0.003318     -0.016020     -0.018305
     -0.00000     -9.43928    -10.19126         0.002922     -0.016493     -0.017188
     -0.00000     -9.43928     -4.58739         0.002359     -0.017985     -0.017511
      1.98363     -5.61714     -5.60388         0.006769      0.006417      0.001988
     -6.34547     -2.80857     -5.60388         0.007088      0.006148      0.002242
      1.98363    -11.23428     -5.60388         0.006723      0.005116      0.000964
     -6.34547     -8.42571     -5.60388        -0.008705      0.008562     -0.008545
     -4.16455      1.40410     -4.20291         0.000116     -0.168878      0.002719
      4.16455     -1.42447     -4.20291        -0.000415      0.001292      0.001390
     -4.16455     -4.23304     -4.20291         0.000257     -0.005650      0.001553
      4.16455     -7.04161     -4.20291         0.000509      0.001514      0.001837
      1.98363     -2.80857     -8.40581         0.022423      0.010233     -0.012931
      1.98363     -2.80857     -2.80194         0.006584      0.005898     -0.002170
      1.98363     -8.42571     -8.40581         0.006287      0.005256     -0.001517
      1.98363     -8.42571     -2.80194         0.006869      0.005696     -0.001796
      4.16455     -7.00124     -7.00484         0.000207     -0.001381     -0.001573
     -4.16455     -4.19267     -7.00484        -0.000324     -0.001571     -0.001775
      4.16455    -12.61838     -7.00484        -0.001222     -0.008176     -0.002071
     -4.16455     -9.80981     -7.00484        -0.000512     -0.008123     -0.002077
     -0.00000     -1.01357     -9.42230         0.002818     -0.017367      0.018214
      0.00000     -1.01357     -3.81842         0.000920     -0.015971      0.017462
     -0.00000     -6.63071     -9.42230         0.002189     -0.016967      0.017526
      0.00000     -6.63071     -3.81842         0.002164     -0.017311      0.018108
      6.34547     -2.80857     -5.60388        -0.006700     -0.005495     -0.002994
     -1.98363      0.00000     -5.60388        -0.022274     -0.002693      0.010416
      6.34547     -8.42571     -5.60388        -0.006346     -0.005491     -0.001706
     -1.98363     -5.61714     -5.60388        -0.006314     -0.005163     -0.002290
     -1.98363     -2.80857     -2.80194        -0.007237     -0.004229      0.001245
     -1.98363     -2.80857     -8.40581        -0.006485     -0.006350      0.002050
     -1.98363     -8.42571     -2.80194         0.008697     -0.003456      0.013461
     -1.98363     -8.42571     -8.40581        -0.006636     -0.005139      0.001492
      4.16455     -4.19267     -7.00484        -0.000245      0.002729     -0.002267
     -4.16455     -1.38410     -7.00484        -0.000421      0.001925      0.006380
      4.16455     -9.80981     -7.00484        -0.001112      0.000844      0.005385
     -4.16455     -7.00124     -7.00484        -0.000314      0.001474     -0.002369
     -4.16455     -1.42447     -4.20291         0.000893      0.068790     -0.001711
      4.16455     -4.23304     -4.20291        -0.000529      0.001399     -0.002292
     -4.16455     -7.04161     -4.20291        -0.000842      0.074078     -0.001187
      4.16455     -9.85018     -4.20291         0.000268      0.001104     -0.001696
 -----------------------------------------------------------------------------------
    total drift:                                0.000171     -0.000068     -0.000154
```

## Frequencies at the wave vectors that the supercell holds, in THz

(0.000, 0.500, 0.000): 1.01 1.01 1.17 1.17 1.31 1.31 1.37 1.37 1.46 1.46 1.78 1.78 1.94 1.94 2.11 2.11 2.34 2.34 2.41 2.41 2.67 2.67 2.72 2.72 2.85 2.85 3.06 3.06 3.24 3.24 3.34 3.34 3.67 3.67 3.79 3.79 4.15 4.15 4.33 4.33 4.45 4.45 4.64 4.64 5.06 5.06 5.16 5.16

(0.500, 0.000, 0.500): 1.09 1.09 1.11 1.11 1.22 1.22 1.32 1.32 1.36 1.36 1.89 1.89 1.91 1.91 2.29 2.29 2.37 2.37 2.41 2.41 2.51 2.51 2.65 2.65 2.87 2.87 3.18 3.18 3.23 3.23 3.39 3.39 3.72 3.72 3.72 3.72 4.14 4.14 4.33 4.33 4.43 4.43 4.65 4.65 5.06 5.06 5.19 5.19

(0.500, 0.500, 0.500): 1.15 1.15 1.36 1.36 1.42 1.42 1.60 1.60 1.75 1.75 1.76 1.76 1.94 1.94 2.16 2.16 2.48 2.48 2.58 2.58 2.69 2.69 2.82 2.82 2.95 2.95 3.20 3.20 3.34 3.34 3.54 3.54 3.60 3.60 3.78 3.78 3.89 3.89 4.06 4.06 4.36 4.36 4.41 4.41 4.98 4.98 5.04 5.04
